# Inelastic neutron scattering: Co3Mo5F26, polymorph F2

The nominal charges in Co3Mo5F26 are Co +2, Mo +4 and F -1.

Inelastic neutron scattering of polymorph F2: peaks of a powder's coherent one-phonon spectrum at 20 K, from the learned potential's phonons, averaged over Q from 2 to 10 1/Å
Polymorph F2's values are those of ordering F2-1 (P1, 34 atoms) alone. It stands for 100% of the weight at 300 K, which is its own and that of any other orderings that weren't calculated and are assigned to it. It is periodic, so disorder among the sites isn't included.
A peak is a bin, 1.14 meV wide, that stands over three combined standard errors above the dip between it and any higher one. The search starts after the first bin that lies wholly above 0.1 THz, and at most the ten highest are listed.
| Energy (meV) | THz | S (fm² per meV and atom) | Standard error of S over ten batches of directions |
| --- | --- | --- | --- |
| 5.1 | 1.24 | 0.1279 | ±0.0034 |
| 13.1 | 3.16 | 0.1348 | ±0.0030 |
| 25.6 | 6.19 | 0.0848 | ±0.0015 |
| 35.8 | 8.67 | 0.0471 | ±0.0007 |
| 42.7 | 10.32 | 0.0279 | ±0.0007 |
| 46.1 | 11.14 | 0.0241 | ±0.0005 |
| 48.4 | 11.69 | 0.0252 | ±0.0007 |
| 54.0 | 13.07 | 0.0178 | ±0.0005 |
| 65.4 | 15.82 | 0.0277 | ±0.0006 |
| 70.0 | 16.92 | 0.0257 | ±0.0006 |

Limits and warnings
The bars cover the sampling alone. Incoherent scattering, absorption, scattering by several phonons and the modes' widths are left out, as is which Q and E an instrument can reach.
For Co in F2 45% of the rms force isn't harmonic at 600 K, so that element's motion is rough from there.
No separate long-range electric term is added to the phonons, so the splitting of longitudinal from transverse optical modes is missing at Γ and rough near it.
The potential has no spins, and magnetic scattering is left out.

Wall time and hardware
The phonons, the pair distributions and the neutron spectra together, in the learned potential, for F2 (34 atoms in the cell): 25 s on one H100 and 20 CPU cores, both shared with up to five other calculations.
